# A shear to the peak of the stress for Pd: Os5Pd3

Its self-consistent runs, the preliminary ones and those for corrections included. Energies and band edges depend on the cutoff and k-points, and different programs and functionals share no zero
| Program | Functional | Cutoff (eV) | Cell | Å³/atom | k-points | Energy (eV) | Pressure (GPa) | Largest force (eV/Å) |
| --- | --- | --- | --- | --- | --- | --- | --- | --- |
| Our DFT code | r2scan+rvv10 | 500 | Pd1 | 14.704 | 195 | −6984.08805 | −0.005 | 0.0000 |
| Our DFT code | r2scan+rvv10 | 500 | Pd1 | 14.710 | 413 | −6984.08617 | −0.000 | 0.0000 |
| Our DFT code | r2scan+rvv10 | 500 | Pd1 | 14.710 | 6751 | −6984.08490 | 0.014 | 0.0000 |
| Our DFT code | r2scan+rvv10 | 500 | Pd1 | 14.858 | 6751 | −6984.08347 | −1.863 | 0.0000 |
| Our DFT code | r2scan+rvv10 | 500 | Pd1 | 14.858 | 6751 | −6984.08380 | −1.887 | 0.0000 |
| Our DFT code | r2scan+rvv10 | 500 | Pd1 | 14.858 | 6751 | −6984.08360 | −1.873 | 0.0000 |
| Our DFT code | r2scan+rvv10 | 500 | Pd1 | 14.711 | 6751 | −6984.08493 | 0.002 | 0.0000 |
| Our DFT code | r2scan+rvv10 | 500 | Pd1 | 14.711 | 6751 | −6984.08493 | −0.002 | 0.0000 |
| Our DFT code | r2scan+rvv10 | 500 | Pd1 | 14.713 | 6751 | −6984.08236 | 0.093 | 0.0000 |
| Our DFT code | r2scan+rvv10 | 500 | Pd1 | 14.721 | 6751 | −6984.08237 | −0.019 | 0.0000 |
| Our DFT code | r2scan+rvv10 | 500 | Pd1 | 14.720 | 6751 | −6984.08237 | −0.006 | 0.0000 |
| Our DFT code | r2scan+rvv10 | 500 | Pd1 | 14.729 | 6751 | −6984.07698 | 0.147 | 0.0000 |
| Our DFT code | r2scan+rvv10 | 500 | Pd1 | 14.741 | 6751 | −6984.07704 | −0.011 | 0.0000 |
| Our DFT code | r2scan+rvv10 | 500 | Pd1 | 14.741 | 6751 | −6984.07705 | −0.007 | 0.0000 |
| Our DFT code | r2scan+rvv10 | 500 | Pd1 | 14.756 | 6751 | −6984.06991 | 0.092 | 0.0000 |
| Our DFT code | r2scan+rvv10 | 500 | Pd1 | 14.766 | 6751 | −6984.06999 | −0.036 | 0.0000 |
| Our DFT code | r2scan+rvv10 | 500 | Pd1 | 14.763 | 6751 | −6984.06998 | −0.003 | 0.0000 |
| Our DFT code | r2scan+rvv10 | 500 | Pd1 | 14.783 | 6751 | −6984.06098 | 0.051 | 0.0000 |
| Our DFT code | r2scan+rvv10 | 500 | Pd1 | 14.788 | 6751 | −6984.06107 | −0.015 | 0.0000 |
| Our DFT code | r2scan+rvv10 | 500 | Pd1 | 14.787 | 6751 | −6984.06107 | −0.001 | 0.0000 |
| Our DFT code | r2scan+rvv10 | 500 | Pd1 | 14.810 | 6751 | −6984.05244 | −0.025 | 0.0000 |
| Our DFT code | r2scan+rvv10 | 500 | Pd1 | 14.808 | 6751 | −6984.05251 | −0.001 | 0.0000 |
| Our DFT code | r2scan+rvv10 | 500 | Pd1 | 14.809 | 6751 | −6984.05251 | −0.001 | 0.0000 |
| Our DFT code | r2scan+rvv10 | 500 | Pd1 | 14.776 | 6751 | −6984.06558 | −0.004 | 0.0000 |
| Our DFT code | r2scan+rvv10 | 500 | Pd1 | 14.775 | 6751 | −6984.06557 | 0.001 | 0.0000 |
| Our DFT code | r2scan+rvv10 | 500 | Pd1 | 14.799 | 6751 | −6984.05654 | −0.003 | 0.0000 |
| Our DFT code | r2scan+rvv10 | 500 | Pd1 | 14.799 | 6751 | −6984.05656 | −0.000 | 0.0000 |
| Our DFT code | r2scan+rvv10 | 500 | Pd1 | 14.769 | 6751 | −6984.06781 | −0.003 | 0.0000 |
